# Phonons of GaF3 in DFT: Ga2Sb5F21

Calculated with VASP (r²SCAN+rVV10) and phonopy.

## The displacements

| Run | Atom | Displacement (Å) | Energy above the undisplaced cell (meV) | Restoring force over displacement (eV/Å²) | Electronic steps |
| --- | --- | --- | --- | --- | --- |
| 1 | F 1 | 0.0093 −0.0054 −0.0169 | 2.75 | 13.011 | 38 |
| 2 | F 1 | 0.0132 −0.0127 0.0080 | 1.52 | 5.814 | 48 |
| 3 | F 1 | −0.0044 −0.0178 −0.0080 | 3.55 | 17.897 | 54 |
| 4 | F 13 | 0.0093 −0.0054 −0.0169 | 2.67 | 12.430 | 37 |
| 5 | F 13 | 0.0132 −0.0127 0.0080 | 1.27 | 5.818 | 31 |
| 6 | F 13 | −0.0044 −0.0178 −0.0080 | 1.17 | 5.919 | 28 |
| 7 | F 25 | 0.0093 −0.0054 −0.0169 | 0.81 | 3.800 | 21 |
| 8 | F 25 | 0.0132 −0.0127 0.0080 | 3.69 | 18.003 | 28 |
| 9 | F 25 | −0.0044 −0.0178 −0.0080 | 1.05 | 5.813 | 44 |
| 10 | Ga 73 | 0.0093 −0.0054 −0.0169 | 4.88 | 23.010 | 41 |
| 11 | Ga 73 | 0.0132 −0.0127 0.0080 | 4.44 | 22.164 | 46 |
| 12 | Ga 73 | −0.0044 −0.0178 −0.0080 | 4.61 | 22.406 | 18 |
| 13 | Ga 85 | 0.0093 −0.0054 −0.0169 | 4.95 | 22.627 | 31 |
| 14 | Ga 85 | 0.0132 −0.0127 0.0080 | 3.99 | 22.141 | 25 |
| 15 | Ga 85 | −0.0044 −0.0178 −0.0080 | 4.68 | 22.562 | 19 |
| 16 | F 1 | −0.0093 0.0054 0.0169 | 2.55 | 12.438 | 21 |
| 17 | F 1 | −0.0132 0.0127 −0.0080 | 1.37 | 5.920 | 40 |
| 18 | F 1 | 0.0044 0.0178 0.0080 | 3.78 | 18.431 | 40 |
| 19 | F 13 | −0.0093 0.0054 0.0169 | 3.05 | 13.007 | 39 |
| 20 | F 13 | −0.0132 0.0127 −0.0080 | 1.29 | 5.708 | 17 |
| 21 | F 13 | 0.0044 0.0178 0.0080 | 1.38 | 5.934 | 24 |
| 22 | F 25 | −0.0093 0.0054 0.0169 | 0.82 | 3.787 | 28 |
| 23 | F 25 | −0.0132 0.0127 −0.0080 | 3.86 | 18.448 | 34 |
| 24 | F 25 | 0.0044 0.0178 0.0080 | 1.34 | 5.737 | 40 |
| 25 | Ga 73 | −0.0093 0.0054 0.0169 | 4.77 | 23.005 | 19 |
| 26 | Ga 73 | −0.0132 0.0127 −0.0080 | 4.49 | 22.165 | 30 |
| 27 | Ga 73 | 0.0044 0.0178 0.0080 | 4.21 | 22.414 | 20 |
| 28 | Ga 85 | −0.0093 0.0054 0.0169 | 4.67 | 22.629 | 39 |
| 29 | Ga 85 | −0.0132 0.0127 −0.0080 | 4.07 | 22.128 | 43 |
| 30 | Ga 85 | 0.0044 0.0178 0.0080 | 4.72 | 22.578 | 40 |

## The run that the report quotes

```
DAV:  34    -0.745977351739E+03    0.66537E-05   -0.19696E-05   840   0.418E-02    0.187E-02
DAV:  35    -0.745977394848E+03   -0.43109E-04   -0.63756E-06   816   0.104E-02    0.132E-02
DAV:  36    -0.745977409813E+03   -0.14965E-04   -0.19963E-06   744   0.803E-03    0.105E-02
DAV:  37    -0.745977433205E+03   -0.23392E-04   -0.69860E-07   680   0.111E-02    0.858E-03
DAV:  38    -0.745977488487E+03   -0.55282E-04   -0.33995E-06   792   0.227E-02    0.536E-03
DAV:  39    -0.745977482961E+03    0.55263E-05   -0.15478E-06   704   0.808E-03    0.578E-03
DAV:  40    -0.745977483975E+03   -0.10139E-05   -0.68065E-07   712   0.272E-03
   1 F= -.74597748E+03 E0= -.74597748E+03  d E =-.901230E-12
```

```
  FREE ENERGIE OF THE ION-ELECTRON SYSTEM (eV)
  ---------------------------------------------------
  free  energy   TOTEN  =      -745.97748397 eV

  energy  without entropy=     -745.97748397  energy(sigma->0) =     -745.97748397
 POSITION                                       TOTAL-FORCE (eV/Angst)
 -----------------------------------------------------------------------------------
      6.62527     -5.59824     -7.67525        -0.000241      0.006261      0.002572
      9.04938    -12.59605     -3.28939        -0.005656     -0.003433     -0.004068
      4.20116    -12.59605     -3.28939        -0.004125     -0.006979     -0.003431
      4.20116     -6.99780      1.09646        -0.001722     -0.003016     -0.000747
      4.20116     -9.79693     -7.67525        -0.004174     -0.013828     -0.006810
      6.62527    -16.79473     -3.28939        -0.002626     -0.006080     -0.002099
      6.62527    -11.19649      1.09646        -0.003005     -0.001746      0.000534
      6.62527    -13.99561     -7.67525        -0.006034     -0.004209     -0.000968
      4.20116     -4.19868     -3.28939        -0.055001      0.096657      0.073464
      1.77705     -8.39736     -3.28939        -0.008253     -0.008313      0.000600
      9.04938    -18.19429     -7.67525        -0.002674     -0.002941      0.001220
      6.62527     -8.39736     -3.28939         0.002642      0.002540      0.007463
      3.95970     -4.05928     -7.67525         0.003557      0.001665     -0.002036
      6.38381    -11.05708     -3.28939        -0.002368     -0.005197      0.002261
      1.53559    -11.05708     -3.28939        -0.004627     -0.005758      0.002783
      6.38381     -8.25796     -7.67525         0.006652     -0.003752     -0.011180
      1.53559     -8.25796     -7.67525        -0.005752     -0.005901      0.000559
      3.95970    -15.25576     -3.28939        -0.000520     -0.001906     -0.002045
      8.80792    -12.45664     -7.67525        -0.003033     -0.004390      0.001813
      3.95970    -12.45664     -7.67525        -0.014069     -0.018619      0.003426
      1.53559     -2.65971     -3.28939         0.003412     -0.003312     -0.000622
     -0.88852     -6.85840     -3.28939        -0.004284     -0.004723      0.002549
      6.38381    -16.65532     -7.67525        -0.005876     -0.000788      0.002628
      3.95970     -6.85840     -3.28939         0.022031      0.060888     -0.025276
      5.73674    -15.25576     -9.86818        -0.005251      0.005509      0.000001
      3.31263     -5.45884     -5.48232         0.044173      0.022599      0.030401
      5.73674    -12.45664     -1.09646        -0.001175      0.000185     -0.000244
     10.58497     -9.65752     -5.48232         0.001598      0.000507     -0.000081
      5.73674     -9.65752     -5.48232         0.006494     -0.011345      0.002854
      0.88852     -9.65752     -5.48232        -0.003033     -0.002313     -0.001694
      0.88852     -4.05927     -1.09646         0.002207      0.002323     -0.002182
      8.16085    -13.85620     -5.48232        -0.002205      0.000234     -0.002388
      3.31263    -13.85620     -5.48232        -0.009417      0.000974     -0.013948
      3.31263     -8.25796     -1.09646         0.001827     -0.003046      0.006869
      3.31263    -11.05708     -9.86818         0.000464     -0.004812      0.002317
      8.16085     -8.25796     -1.09646         0.002278      0.000674      0.001376
      5.73675     -4.33809     -5.48232         0.028143      0.069243     -0.030514
      8.16085    -11.33589     -1.09646        -0.002223      0.006023      0.000991
      3.31263    -11.33589     -1.09646        -0.000594      0.001920      0.001034
      8.16086     -8.53677     -5.48232         0.007101      0.003436     -0.002146
      3.31263     -8.53677     -5.48232        -0.009961     -0.011371      0.001536
      5.73674    -15.53457     -1.09646         0.000904      0.002444     -0.000012
     10.58497    -12.73545     -5.48232         0.003354      0.004861     -0.003831
      5.73674    -12.73545     -5.48232        -0.001588      0.001125     -0.001295
      3.31263     -2.93853     -1.09646         0.010745      0.003273     -0.013158
      0.88852     -7.13721     -1.09646        -0.000674      0.001115      0.000887
      8.16085    -16.93414     -5.48232         0.001314      0.001468      0.000712
      5.73674     -7.13721     -1.09646         0.007375      0.008502     -0.003564
      3.07117     -2.79912     -5.48232         0.008710      0.009107      0.008180
      5.49528     -9.79692     -1.09646         0.003298      0.003533      0.001924
      5.49528    -12.59605     -9.86818        -0.002342     -0.001978      0.001065
      5.49528     -6.99780     -5.48232        -0.042661      0.092282      0.064616
      0.64706     -6.99780     -5.48232        -0.000120      0.002133     -0.000426
      3.07117    -13.99561     -1.09646         0.002996      0.004841      0.001224
      7.91939    -11.19649     -5.48232         0.003264      0.000229     -0.001484
      3.07117    -11.19649     -5.48232         0.001840     -0.007735     -0.006364
      0.64706     -1.39956     -1.09646         0.004299      0.003481     -0.000098
      3.07117     -8.39736     -9.86818         0.001931     -0.000564     -0.002900
      5.49528    -15.39517     -5.48232         0.000405      0.002745     -0.003487
      3.07117     -5.59824     -1.09646         0.005661      0.012431      0.002987
      8.80792     -9.93633     -3.28939         0.001631     -0.000004      0.001672
      3.95970     -9.93633     -3.28939        -0.000228     -0.005504      0.002764
     -0.88852     -9.93633     -3.28939         0.001366     -0.003834      0.007283
      3.95970     -7.13721     -7.67525        -0.009534      0.000129     -0.013257
      6.38381    -14.13501     -3.28939        -0.002580     -0.000609     -0.001712
      3.95970     -4.33809      1.09646         0.001702      0.001574     -0.001626
      6.38381    -11.33589     -7.67525        -0.003446     -0.003090     -0.001078
      1.53559    -11.33589     -7.67525         0.006072     -0.012106      0.003328
      6.38381     -8.53677      1.09646         0.000923     -0.000139      0.000281
      8.80792    -15.53458     -7.67525        -0.001837     -0.000410     -0.000013
      6.38381     -5.73765     -3.28939         0.044617      0.020563      0.031403
      1.53559     -5.73765     -3.28939        -0.005885      0.004682      0.000520
      2.42411     -4.19868     -6.57878         0.002444     -0.027824      0.005187
      4.84822    -11.19649     -2.19293         0.002587      0.006223     -0.002531
      4.84822    -13.99561    -10.96464         0.025146     -0.005339     -0.026253
      4.84822     -8.39736     -6.57878         0.010603      0.055958      0.046942
     -0.00000     -8.39736     -6.57878         0.007152      0.005029      0.003429
      4.84822     -5.59824      2.19293        -0.006737     -0.002736      0.003619
      7.27233    -12.59605     -6.57878         0.007164      0.004907      0.003709
      2.42411    -12.59605     -6.57878         0.010263      0.056288      0.047685
      0.00000     -2.79912     -2.19293        -0.006844     -0.002782      0.003617
      2.42411     -9.79693    -10.96464         0.002618      0.006317     -0.002723
      7.27233     -6.99780     -2.19293         0.002274     -0.027281      0.005230
      2.42411     -6.99780     -2.19293         0.025456     -0.005284     -0.026388
      4.85263     -5.58044     -4.37788        -0.100935     -0.399447     -0.184893
      0.00000     -5.59824     -4.38586         0.007070     -0.001185     -0.002256
      7.27233    -15.39517     -8.77171         0.007532     -0.001023     -0.002335
      7.27233     -9.79692     -4.38586        -0.009992      0.007616     -0.005025
      2.42411     -9.79692     -4.38586         0.010983      0.022736     -0.002338
      0.00000     -0.00000      0.00000        -0.004920     -0.001718     -0.003474
      2.42411     -6.99780     -8.77171         0.009232      0.002561      0.011886
      4.84822    -13.99561     -4.38586         0.009413      0.002547      0.012296
      2.42411     -4.19868      0.00000        -0.012822     -0.012775      0.014741
      4.84822    -11.19649     -8.77171         0.011142      0.022793     -0.002808
      2.42411     -1.39956     -4.38586        -0.010438      0.007537     -0.005236
      4.84822     -8.39736      0.00000        -0.004582     -0.001522     -0.003397
 -----------------------------------------------------------------------------------
    total drift:                               -0.002278     -0.001306     -0.002703
```

## Frequencies at the wave vectors that the supercell holds, in THz

(0.333, −0.333, −0.333): 2.13 2.16 4.54 4.84 5.09 5.41 5.82 6.15 6.27 7.17 7.60 8.54 8.57 9.07 10.49 11.48 11.58 12.67 12.85 15.54 16.75 16.93 18.34 19.42

(0.333, −0.083, 0.167): 2.60 3.24 4.28 4.64 4.89 5.37 6.18 6.25 6.57 7.15 7.51 8.19 8.83 9.19 10.27 11.23 11.84 12.57 13.40 15.83 15.96 16.82 18.69 18.94

(−0.333, −0.167, 0.333): 2.80 3.82 4.01 4.55 5.06 5.38 5.64 5.74 6.96 7.53 7.87 8.50 9.09 9.71 10.05 10.17 11.44 12.39 14.13 15.11 15.25 16.58 19.41 19.59

(0.000, 0.250, 0.500): 3.20 3.51 4.10 4.62 4.64 5.34 6.31 6.37 6.66 7.11 7.60 8.09 9.09 9.17 10.17 11.39 11.49 12.25 13.76 15.59 16.07 16.49 18.93 19.27

(0.333, 0.417, 0.167): 3.39 3.59 3.98 4.45 5.29 5.34 5.50 5.69 7.18 7.25 7.90 8.16 9.14 9.26 10.05 10.39 12.07 12.29 14.26 14.96 16.07 16.14 19.19 19.23

(0.000, 0.500, 0.000): 3.66 3.69 4.21 4.23 5.24 5.27 5.68 5.68 7.34 7.35 8.22 8.25 9.60 9.63 9.93 10.03 11.51 11.51 15.10 15.16 15.27 15.29 19.55 19.76

Further known sources of error: the electrons' incomplete convergence.
